# Carrier masses: Tl2GaRhF6, polymorph S6

The nominal charges in Tl2GaRhF6 are Tl +1, Ga +1, Rh +3 and F -1.

Band edges (VASP, r²SCAN without spin–orbit coupling; interpolated by BoltzTraP2)
| State | Share that it stands for at 300 K | k-points | Valence top (eV) | Conduction bottom (eV) | Gap (eV) | Fit's miss at held-out points (meV) |
| --- | --- | --- | --- | --- | --- | --- |
| S6 | 1.00 | 68 | 2.570 | 3.420 | 0.850 | 1.0 |

Effective masses at 300 K and a net doping of 10¹⁷ per cm³, in mₑ (BoltzTraP2; the conductivity mass is the harmonic mean of three perpendicular axes; k and [u v w], a lattice direction within 8°, refer to the cell that was run, which may be oblique and unlike the conventional one, and directions in round brackets are Cartesian in its frame; ± is the largest change with a tenth of the k-points left out)
| State | Carriers | Edge's character in the run that relaxed the cell | Edge at k | Valleys there, with spin | Band's width (eV) | Conductivity mass | Lightest | Heaviest | Density-of-states mass |
| --- | --- | --- | --- | --- | --- | --- | --- | --- | --- |
| S6 | holes | Rh d 92% | (0, 0, 0) | 2 | 0.03 | over 30 | 17 along [0 1 1] | over 30 along [0 1 −1] | flat |
| S6 | electrons | Rh d 80% | (0.5, 0.5, 0.5) | 2 | 0.40 | 3.70 ± 0.09 | 2.5 along [−2 1 −1] | 13 along [0 1 1] | 3.5 |

The undoped crystal, with the gap for atoms at rest widened by 1.81 eV, as the dielectric-dependent hybrid of r²SCAN widens it
| State | T (K) | Gap (eV) | N_c (per cm³) | N_v (per cm³) | Carriers of each kind (per cm³) |
| --- | --- | --- | --- | --- | --- |
| S6 | 300 | 2.66 | 1.7×10²⁰ | 2.5×10²¹ | 0.030 |
| S6 | 600 | 2.66 | 5.2×10²⁰ | 4.3×10²¹ | 1.0×10¹⁰ |
| S6 | 900 | 2.66 | 9.2×10²⁰ | 5.6×10²¹ | 8.2×10¹³ |

No mobility from the Boltzmann equation
For holes: The holes' conductivity mass is over 3 electron masses, so they would go only about an atomic spacing between collisions, and band transport doesn't describe them.
For electrons: The electrons' conductivity mass is over 3 electron masses, so they would go only about an atomic spacing between collisions, and band transport doesn't describe them.

Wall time and hardware
VASP, r²SCAN, the density and the bands at 68 k-points, with their fit; 40 atoms; 10242 s on 16 CPUs (AMD EPYC)
BoltzTraP2, four fits of the bands with their transport sums; 40 atoms; 8 s on 4 CPUs (AMD EPYC)
BoltzTraP2, one fit with the sums for the Hall factor; 40 atoms; 7 s on 16 CPUs (AMD EPYC)
